# Adsorption in HSE06 for S1: CsRbAgBrF2

Its self-consistent runs, the preliminary ones and those for corrections included. Energies and band edges depend on the cutoff and k-points, and different programs and functionals share no zero. A gap that is reported also takes in k-points off these meshes
| Program | Functional | Cutoff (eV) | Cell | Å³/atom | k-points | Energy (eV) | Band edges on its mesh (eV) | Pressure (GPa) | Largest force (eV/Å) |
| --- | --- | --- | --- | --- | --- | --- | --- | --- | --- |
| Our DFT code | r2scan+rvv10 | 500 | Cs2Rb2Ag2Br2F4 | 24.912 | 12 | −41958.39214 | 4.8571 7.7937 | −0.101 | 0.0288 |
| Our DFT code | r2scan+rvv10 | 500 | Cs2Rb2Ag2Br2F4 | 24.828 | 12 | −41958.39277 | 4.9031 7.8396 | 0.011 | 0.0091 |
| Our DFT code | r2scan+rvv10 | 500 | Cs2Rb2Ag2Br2F4 | 24.828 | 32 | −41958.39297 | 4.9030 7.8396 | 0.010 | 0.0091 |
| Our DFT code | r2scan+rvv10 | 500 | Br2Ag2Cs2F4Rb2 | 61.190 | 6 | −41957.53308 | −1.4903 1.6596 | −0.113 | 0.0198 |
| Our DFT code | r2scan+rvv10 (spin) | 500 | Br4Ag4Cs4F8Rb4H1 | 58.742 | 4 | −83929.36448 | −0.4771 0.3114 | 0.027 | 0.5247 |
| Our DFT code | r2scan+rvv10 (spin) | 500 | Br4Ag4Cs4F8Rb4H1 | 58.742 | 4 | −83929.36843 | −0.5040 0.2940 | 0.030 | 0.5136 |
| Our DFT code | r2scan+rvv10 (spin) | 500 | Br4Ag4Cs4F8Rb4H1 | 58.742 | 3 | −83928.73530 |  | 0.070 | 0.5336 |
| Our DFT code | r2scan+rvv10 (spin) | 500 | Br4Ag4Cs4F8Rb4H1 | 58.742 | 3 | −83927.91412 |  | −0.091 | 1.1267 |
| Our DFT code | r2scan+rvv10 (spin) | 500 | Br4Ag4Cs4F8Rb4H1 | 58.742 | 3 | −83927.88329 |  | −0.035 | 1.3712 |
| Our DFT code | r2scan+rvv10 (spin) | 500 | Br4Ag4Cs4F8Rb4H1 | 58.742 | 3 | −83927.88329 |  | −0.035 | 1.3713 |
| Our DFT code | r2scan+rvv10 (spin) | 500 | Br4Ag4Cs4F8Rb4H1 | 58.742 | 5 | −83929.42042 | −0.9035 0.0247 | −0.054 | 0.1321 |
| Our DFT code | r2scan+rvv10 (spin) | 500 | Br4Ag4Cs4F8Rb4H1 | 58.742 | 5 | −83929.42050 | −0.8957 0.0310 | −0.048 | 0.1325 |
| Our DFT code | r2scan+rvv10 (spin) | 500 | Br4Ag4Cs4F8Rb4H1 | 58.742 | 5 | −83929.42082 | −0.9014 0.0270 | −0.048 | 0.1330 |
| Our DFT code | r2scan+rvv10 (spin) | 500 | Br4Ag4Cs4F8Rb4H1 | 58.742 | 10 | −83929.42146 | −0.8652 0.0268 | −0.048 | 0.1330 |
| Our DFT code | r2scan+rvv10 | 500 | Br4Ag4Cs4F8Rb4 | 61.190 | 7 | −83915.07723 | −1.4925 1.6583 | −0.118 | 0.0201 |
| Our DFT code | r2scan+rvv10 | 500 | H2 | 975.000 | 1 | −31.80144 | −10.7585 0.1427 | 0.000 | 0.0074 |
| Our DFT code | hse06+d4 (spin) | 420 | Br4Ag4Cs4F8Rb4H1 | 58.742 | 4 | −83802.06976 |  |  | 0.1698 |
| Our DFT code | r2scan+rvv10 (spin) | 500 | Br4Ag4Cs4F8Rb4H1 | 58.742 | 4 | −83929.40927 |  |  | 0.1329 |
| Our DFT code | r2scan+rvv10 (spin) | 500 | Br4Ag4Cs4F8Rb4H1 | 58.742 | 10 | −83929.42146 |  |  | 0.1330 |
| Our DFT code | r2scan+rvv10 | 500 | Br4Ag4Cs4F8Rb4 | 61.190 | 3 | −83915.06562 | −1.4902 1.6598 |  | 0.0201 |
| Our DFT code | r2scan+rvv10 | 500 | Br4Ag4Cs4F8Rb4 | 61.190 | 7 | −83915.07723 | −1.4925 1.6583 |  | 0.0201 |
| Our DFT code | hse06+d4 | 420 | Br4Ag4Cs4F8Rb4 | 61.190 | 3 | −83787.91180 | −2.1175 1.9039 |  | 0.1272 |
| Our DFT code | hse06+d4 | 420 | H2 | 975.000 | 1 | −31.79664 | −11.5702 −0.0797 |  | 0.1274 |

Further known sources of error: the slab's atoms that were held still.
